# Searches of neighbouring compositions: NaTi3Al3Br4Cl18

DFT here is VASP in r²SCAN+rVV10. “The potential” is a learned interatomic potential.

NaTi2Br4Cl5, as DFT relaxed it:
P1; a 6.566, b 10.508, c 10.553, α 64.5, β 84.2, γ 84.3
Na 0.277 0.512 0.300
Na 0.729 0.485 0.625
Ti 0.212 0.340 0.824
Ti 0.298 0.142 0.620
Ti 0.780 0.659 0.097
Ti 0.724 0.856 0.302
Br 0.541 0.076 0.214
Br 0.035 0.254 0.044
Br 0.164 0.920 0.707
Br 0.014 0.908 0.379
Br 0.633 0.095 0.548
Br 0.411 0.100 0.867
Br 0.911 0.901 0.057
Br 0.656 0.742 0.875
Cl 0.390 0.394 0.572
Cl 0.479 0.758 0.194
Cl 0.888 0.605 0.350
Cl 0.979 0.240 0.724
Cl 0.102 0.590 0.049
Cl 0.541 0.753 0.511
Cl 0.490 0.413 0.875
Cl 0.154 0.241 0.410
Cl 0.049 0.556 0.721
Cl 0.653 0.443 0.198
Na has 6 Cl at 2.71–2.77 Å; Ti has 5 or 6 Br/Cl at 2.25–2.62 Å.

The relaxation of NaTi2Br4Cl5 on the coarser k-mesh, printed by the script:
step   energy/eV  volume/Å³  force/(eV/Å)  pressure/GPa  cycles
   1  -268.76842    644.076        0.2234         0.657      11
   2  -268.77142    657.043        0.2197         0.381      16
   3   -268.7909    652.288        0.0094         0.057      13

VASP's OSZICAR for NaTi2Br4Cl5, on the final 4×3×3 k-mesh:
       N       E                     dE             d eps       ncg     rms          rms(c)
DAV:   1    -0.270965287939E+03   -0.27097E+03   -0.55540E+00  8360   0.313E+01    0.797E+00
DAV:   2    -0.269831839668E+03    0.11334E+01   -0.37275E+00  8360   0.308E+01    0.783E+00
DAV:   3    -0.268810446529E+03    0.10214E+01   -0.72639E-01  7880   0.223E+01    0.194E+00
DAV:   4    -0.268805640158E+03    0.48064E-02   -0.27647E-01  8816   0.342E+00    0.710E-01
DAV:   5    -0.268811773145E+03   -0.61330E-02   -0.41097E-02  8656   0.146E+00    0.442E-01
DAV:   6    -0.268808964940E+03    0.28082E-02   -0.83184E-03  8632   0.137E+00    0.261E-01
DAV:   7    -0.268807959671E+03    0.10053E-02   -0.32831E-03  8480   0.657E-01    0.955E-02
DAV:   8    -0.268807831559E+03    0.12811E-03   -0.48297E-04  8440   0.268E-01    0.393E-02
DAV:   9    -0.268807761201E+03    0.70358E-04   -0.13237E-04  7432   0.894E-02    0.187E-02
DAV:  10    -0.268807752377E+03    0.88242E-05   -0.62584E-05  6144   0.483E-02    0.219E-02
DAV:  11    -0.268807752236E+03    0.14115E-06   -0.84021E-06  3936   0.542E-02
   1 F= -.26880775E+03 E0= -.26880775E+03  d E =-.153350E-18

Ti3Al2Cl18, as DFT relaxed it:
P1; a 5.994, b 10.109, c 21.996, α 78.7, β 83.1, γ 90.0
Ti 0.076 0.405 0.227
Ti 0.759 0.284 0.811
Ti 0.172 0.062 0.001
Ti 0.561 0.952 0.260
Ti 0.279 0.735 0.775
Ti 0.657 0.618 0.035
Al 0.531 0.364 0.516
Al 0.031 0.529 0.515
Al 0.038 0.863 0.519
Al 0.538 0.027 0.520
Cl 0.377 0.544 0.453
Cl 0.923 0.726 0.454
Cl 0.877 0.402 0.454
Cl 0.144 0.665 0.580
Cl 0.681 0.495 0.577
Cl 0.182 0.346 0.577
Cl 0.840 0.388 0.883
Cl 0.398 0.281 0.809
Cl 0.812 0.726 0.945
Cl 0.743 0.720 0.107
Cl 0.295 0.616 0.035
Cl 0.245 0.951 0.091
Cl 0.433 0.615 0.710
Cl 0.713 0.411 0.229
Cl 0.921 0.393 0.721
Cl 0.206 0.612 0.208
Cl 0.674 0.747 0.288
Cl 0.219 0.297 0.156
Cl 0.889 0.046 0.459
Cl 0.424 0.218 0.456
Cl 0.387 0.896 0.459
Cl 0.646 0.172 0.581
Cl 0.192 0.988 0.583
Cl 0.692 0.847 0.582
Cl 0.342 0.637 0.868
Cl 0.919 0.740 0.769
Cl 0.324 0.962 0.927
Cl 0.298 0.269 0.985
Cl 0.809 0.063 0.000
Cl 0.769 0.410 0.053
Cl 0.874 0.077 0.827
Cl 0.197 0.948 0.266
Cl 0.416 0.940 0.750
Cl 0.662 0.080 0.321
Cl 0.157 0.300 0.318
Cl 0.706 0.042 0.165
Ti has 4 Cl at 2.17–2.18 Å; Al has 6 Cl at 2.30–2.34 Å.

The relaxation of Ti3Al2Cl18 on the coarser k-mesh, printed by the script:
step   energy/eV  volume/Å³  force/(eV/Å)  pressure/GPa  cycles
   1   -407.5945   1282.878        0.1544         0.613       9
   2  -407.59812   1307.496        0.1486         0.408      15
   3  -407.61789   1296.832        0.0094          0.09      10

VASP's OSZICAR for Ti3Al2Cl18, on the final 4×3×1 k-mesh:
       N       E                     dE             d eps       ncg     rms          rms(c)
DAV:   1    -0.407796096208E+03   -0.40780E+03   -0.87468E+00  4512   0.126E+01    0.605E+00
DAV:   2    -0.407715541547E+03    0.80555E-01   -0.70302E-01  5656   0.881E+00    0.404E+00
DAV:   3    -0.407667426721E+03    0.48115E-01   -0.17916E-01  5624   0.551E+00    0.274E+00
DAV:   4    -0.407640250957E+03    0.27176E-01   -0.82443E-02  5704   0.250E+00    0.493E-01
DAV:   5    -0.407640847222E+03   -0.59626E-03   -0.13417E-02  5360   0.524E-01    0.337E-01
DAV:   6    -0.407640509821E+03    0.33740E-03   -0.26758E-03  5504   0.291E-01    0.110E-01
DAV:   7    -0.407640496764E+03    0.13057E-04   -0.32264E-04  4936   0.147E-01    0.627E-02
DAV:   8    -0.407640461609E+03    0.35155E-04   -0.17749E-05  2784   0.761E-02    0.388E-02
DAV:   9    -0.407640449406E+03    0.12202E-04   -0.20015E-05  2360   0.361E-02
   1 F= -.40764045E+03 E0= -.40764045E+03  d E =-.662277E-55

TiAlBr2Cl5, as DFT relaxed it:
P1; a 5.838, b 6.369, c 13.345, α 77.6, β 89.6, γ 89.5
Ti 0.804 0.824 0.805
Ti 0.308 0.181 0.193
Al 0.709 0.902 0.361
Al 0.210 0.107 0.640
Br 0.086 0.035 0.079
Br 0.073 0.458 0.223
Br 0.063 0.623 0.919
Br 0.564 0.380 0.076
Cl 0.591 0.961 0.911
Cl 0.588 0.567 0.774
Cl 0.058 0.791 0.650
Cl 0.553 0.218 0.348
Cl 0.597 0.681 0.490
Cl 0.098 0.330 0.512
Cl 0.561 0.839 0.220
Cl 0.056 0.165 0.781
Cl 0.578 0.098 0.649
Cl 0.077 0.913 0.352
Ti has 5 Br/Cl at 2.19–2.59 Å; Al has 4 Cl at 2.08–2.19 Å.

The relaxation of TiAlBr2Cl5 on the coarser k-mesh, printed by the script:
step   energy/eV  volume/Å³  force/(eV/Å)  pressure/GPa  cycles
   1  -183.14529    480.722        0.1713         0.626      12
   2  -183.14464    490.398        0.1718         0.382      15
   3  -183.15635    484.597        0.0077         0.072      11

VASP's OSZICAR for TiAlBr2Cl5, on the final 4×4×2 k-mesh:
       N       E                     dE             d eps       ncg     rms          rms(c)
DAV:   1    -0.186809055172E+03   -0.18681E+03   -0.63408E+00  6384   0.484E+01    0.944E+00
DAV:   2    -0.183983154512E+03    0.28259E+01   -0.58142E+00  6464   0.355E+01    0.803E+00
DAV:   3    -0.183280291255E+03    0.70286E+00   -0.13037E+00  6648   0.296E+01    0.317E+00
DAV:   4    -0.183164350969E+03    0.11594E+00   -0.42712E-01  6208   0.487E+00    0.158E+00
DAV:   5    -0.183172476116E+03   -0.81251E-02   -0.91831E-02  6880   0.417E+00    0.997E-01
DAV:   6    -0.183161818765E+03    0.10657E-01   -0.30526E-02  6384   0.318E+00    0.453E-01
DAV:   7    -0.183160375833E+03    0.14429E-02   -0.72472E-03  6440   0.175E+00    0.338E-01
DAV:   8    -0.183157973424E+03    0.24024E-02   -0.21376E-03  6416   0.843E-01    0.764E-02
DAV:   9    -0.183158096746E+03   -0.12332E-03   -0.12376E-03  6512   0.211E-01    0.518E-02
DAV:  10    -0.183158071250E+03    0.25495E-04   -0.74956E-05  6208   0.634E-02    0.326E-02
DAV:  11    -0.183158049550E+03    0.21700E-04   -0.15143E-05  3632   0.762E-02    0.960E-03
DAV:  12    -0.183158050004E+03   -0.45404E-06   -0.46785E-05  4736   0.378E-02
   1 F= -.18315805E+03 E0= -.18315805E+03  d E =-.334139E-37

NaTiAl2Br2Cl9, as DFT relaxed it:
P1; a 7.186, b 10.105, c 11.853, α 89.9, β 85.9, γ 89.7
Na 0.819 0.125 0.345
Na 0.683 0.507 0.649
Ti 0.019 0.057 0.991
Ti 0.487 0.579 0.004
Al 0.370 0.023 0.422
Al 0.942 0.529 0.295
Al 0.132 0.610 0.572
Al 0.563 0.105 0.699
Br 0.073 0.874 0.878
Br 0.950 0.241 0.884
Br 0.552 0.401 0.118
Br 0.292 0.098 0.076
Cl 0.801 0.115 0.582
Cl 0.384 0.676 0.636
Cl 0.703 0.523 0.412
Cl 0.450 0.218 0.372
Cl 0.440 0.755 0.106
Cl 0.593 0.889 0.386
Cl 0.117 0.956 0.362
Cl 0.927 0.667 0.164
Cl 0.018 0.333 0.243
Cl 0.052 0.416 0.623
Cl 0.908 0.744 0.607
Cl 0.585 0.965 0.827
Cl 0.484 0.300 0.755
Cl 0.310 0.035 0.611
Cl 0.196 0.598 0.384
Cl 0.719 0.606 0.875
Cl 0.790 0.023 0.122
Cl 0.233 0.536 0.924
Na has 6 Cl at 2.75–2.92 Å; Ti has 4 Br/Cl at 2.16–2.32 Å; Al has 4 Cl at 2.10–2.28 Å.

The relaxation of NaTiAl2Br2Cl9 on the coarser k-mesh, printed by the script:
step   energy/eV  volume/Å³  force/(eV/Å)  pressure/GPa  cycles
   1  -272.22366    863.141        0.1519         0.369      12
   2  -272.21131    880.519        0.1472         0.193      14
   3  -272.23696    858.549        0.0102         0.068      10

VASP's OSZICAR for NaTiAl2Br2Cl9, on the final 3×3×2 k-mesh:
       N       E                     dE             d eps       ncg     rms          rms(c)
DAV:   1    -0.273882511481E+03   -0.27388E+03   -0.70451E+00  4624   0.289E+01    0.754E+00
DAV:   2    -0.272593720304E+03    0.12888E+01   -0.32931E+00  5032   0.204E+01    0.565E+00
DAV:   3    -0.272263504830E+03    0.33022E+00   -0.79225E-01  5104   0.132E+01    0.287E+00
DAV:   4    -0.272257350045E+03    0.61548E-02   -0.20193E-01  5072   0.426E+00    0.111E+00
DAV:   5    -0.272245799654E+03    0.11550E-01   -0.50363E-02  4936   0.178E+00    0.404E-01
DAV:   6    -0.272244940857E+03    0.85880E-03   -0.92077E-03  5160   0.738E-01    0.332E-01
DAV:   7    -0.272244694313E+03    0.24654E-03   -0.15552E-03  4880   0.243E-01    0.205E-01
DAV:   8    -0.272244521297E+03    0.17302E-03   -0.92351E-04  4912   0.283E-01    0.711E-02
DAV:   9    -0.272244440753E+03    0.80544E-04   -0.28906E-04  4704   0.118E-01    0.276E-02
DAV:  10    -0.272244429441E+03    0.11311E-04   -0.15340E-05  2928   0.393E-02    0.211E-02
DAV:  11    -0.272244414215E+03    0.15226E-04   -0.44442E-05  3192   0.409E-02    0.820E-03
DAV:  12    -0.272244416284E+03   -0.20693E-05   -0.46475E-05  3472   0.229E-02
   1 F= -.27224442E+03 E0= -.27224442E+03  d E =-.114218E-14

NaCl, as DFT relaxed it:
Fm-3m; a 5.551, b 5.551, c 5.551, α 90.0, β 90.0, γ 90.0
Na 4a 0.000 0.000 0.000
Cl 4b 0.500 0.000 0.000
Na has 6 Cl at 2.78 Å.

The relaxation of NaCl on the coarser k-mesh, printed by the script:
step  energy/eV  volume/Å³  force/(eV/Å)  pressure/GPa  cycles
   1  -13.31057     43.886             0        -0.636       9
   2  -13.31304     43.014             0        -0.067       7
   3  -13.31313     42.765             0         0.135       9

VASP's OSZICAR for NaCl, on the final 7×7×7 k-mesh:
       N       E                     dE             d eps       ncg     rms          rms(c)
DAV:   1    -0.133153168446E+02   -0.13315E+02   -0.28931E-01  1568   0.258E+00    0.752E-01
DAV:   2    -0.133140071106E+02    0.13097E-02   -0.84563E-03  1680   0.589E-01    0.474E-01
DAV:   3    -0.133135441316E+02    0.46298E-03   -0.21582E-03  1504   0.368E-01    0.496E-02
DAV:   4    -0.133134038059E+02    0.14033E-03   -0.20806E-04  1696   0.106E-01    0.266E-02
DAV:   5    -0.133133472481E+02    0.56558E-04   -0.60119E-06  1728   0.148E-02    0.405E-03
DAV:   6    -0.133133203488E+02    0.26899E-04   -0.13087E-06  1632   0.502E-03    0.217E-03
DAV:   7    -0.133133201262E+02    0.22255E-06   -0.43101E-08  1472   0.139E-03
   1 F= -.13313320E+02 E0= -.13313320E+02  d E =-.129576E-47

The lowest of them:
P1; a 9.723, b 10.473, c 16.779, α 94.2, β 93.7, γ 93.2
Na 0.621 0.516 0.336
Na 0.577 0.532 0.861
Ti 0.583 0.180 0.138
Ti 0.075 0.615 0.091
Ti 0.530 0.933 0.552
Ti 0.088 0.375 0.637
Ti 0.950 0.046 0.343
Ti 0.902 0.900 0.814
Al 0.447 0.128 0.943
Al 0.011 0.385 0.933
Al 0.367 0.763 0.385
Al 0.876 0.491 0.491
Al 0.507 0.568 0.099
Al 0.461 0.584 0.662
Br 0.885 0.266 0.663
Br 0.068 0.927 0.723
Cl 0.585 0.821 0.412
Cl 0.275 0.871 0.300
Cl 0.029 0.346 0.486
Cl 0.672 0.407 0.482
Cl 0.360 0.954 0.890
Cl 0.653 0.104 0.002
Cl 0.818 0.401 0.872
Cl 0.135 0.567 0.946
Cl 0.041 0.593 0.216
Cl 0.201 0.794 0.095
Cl 0.802 0.206 0.176
Cl 0.494 0.292 0.239
Cl 0.225 0.219 0.631
Cl 0.145 0.472 0.755
Cl 0.453 0.976 0.668
Cl 0.752 0.974 0.574
Cl 0.804 0.706 0.790
Cl 0.109 0.225 0.889
Cl 0.460 0.279 0.867
Cl 0.748 0.040 0.801
Cl 0.892 0.615 0.397
Cl 0.100 0.182 0.300
Cl 0.761 0.135 0.371
Cl 0.348 0.561 0.362
Cl 0.947 0.579 0.607
Cl 0.302 0.814 0.505
Cl 0.471 0.101 0.491
Cl 0.874 0.679 0.051
Cl 0.990 0.380 0.062
Cl 0.538 0.989 0.173
Cl 0.356 0.180 0.057
Cl 0.303 0.493 0.120
Cl 0.601 0.666 0.206
Cl 0.625 0.403 0.069
Cl 0.507 0.679 0.999
Cl 0.416 0.693 0.768
Cl 0.590 0.700 0.591
Cl 0.282 0.523 0.581
Cl 0.569 0.425 0.696
Cl 0.895 0.889 0.253
Cl 0.029 0.976 0.454
Cl 0.994 0.917 0.935
Na has 5 or 6 Cl at 2.77–3.13 Å; Ti has 4 or 5 Br/Cl at 2.15–2.56 Å; Al has 4 Cl at 2.07–2.21 Å.

The lowest states of the two searches for NaTi3Al3Br2Cl20, in the potential:
group  atoms  Å³/atom  meV/atom
P1        29    28.97       0.0
P1        29    28.94       0.1
P1        29    28.98       0.5
P1        29    29.04       0.6
P1        58    29.03       0.7
P1        29    29.08       0.7
P1        58    30.88       4.8
P1        58    30.37       4.8
P1        58    30.91       4.9
P1        58    30.87       4.9
P1        58    30.89       5.0
P1        58    30.94       5.1

The lowest of them:
P1; a 6.967, b 11.747, c 12.034, α 61.6, β 87.6, γ 76.6
Na 0.148 0.890 0.066
Ti 0.937 0.578 0.465
Ti 0.011 0.431 0.002
Ti 0.292 0.068 0.680
Al 0.324 0.828 0.588
Al 0.771 0.181 0.168
Al 0.648 0.742 0.039
Br 0.548 0.132 0.736
Br 0.700 0.460 0.490
Cl 0.804 0.760 0.472
Cl 0.223 0.494 0.074
Cl 0.213 0.303 0.940
Cl 0.064 0.115 0.797
Cl 0.076 0.623 0.286
Cl 0.900 0.608 0.822
Cl 0.883 0.827 0.951
Cl 0.165 0.460 0.618
Cl 0.735 0.528 0.121
Cl 0.193 0.235 0.494
Cl 0.027 0.229 0.220
Cl 0.713 0.349 0.976
Cl 0.845 0.005 0.151
Cl 0.078 0.934 0.651
Cl 0.263 0.877 0.400
Cl 0.411 0.626 0.720
Cl 0.396 0.814 0.902
Cl 0.527 0.791 0.180
Cl 0.535 0.934 0.606
Cl 0.548 0.182 0.288
Na has 6 Cl at 2.67–3.13 Å; Ti has 4 or 5 Br/Cl at 2.15–2.57 Å; Al has 4 Cl at 2.08–2.22 Å.

The lowest states of the two searches for TiAlBr2Cl5, in the potential:
group  atoms  Å³/atom  meV/atom
P1        18    26.71       0.0
P1        18    26.70       0.0
P1        18    26.66       0.1
P1        18    26.67       0.1
P1        18    26.66       0.1
P1        18    26.70       0.4
P1        18    26.69       0.5
P21       18    26.68       0.5
P1        18    26.72       0.6
P1        18    26.72       0.6
P21       18    27.41       1.3
P1        18    26.73       4.7

The lowest of them:
P1; a 5.811, b 6.360, c 13.324, α 77.5, β 89.7, γ 89.5
Ti 0.804 0.824 0.806
Ti 0.306 0.181 0.191
Al 0.709 0.902 0.360
Al 0.210 0.107 0.641
Br 0.084 0.037 0.078
Br 0.072 0.460 0.221
Br 0.064 0.624 0.920
Br 0.565 0.378 0.075
Cl 0.591 0.958 0.913
Cl 0.588 0.566 0.775
Cl 0.058 0.791 0.652
Cl 0.553 0.218 0.346
Cl 0.599 0.683 0.490
Cl 0.100 0.329 0.512
Cl 0.559 0.839 0.220
Cl 0.055 0.164 0.782
Cl 0.579 0.097 0.651
Cl 0.078 0.915 0.350
Ti has 5 Br/Cl at 2.18–2.58 Å; Al has 4 Cl at 2.07–2.18 Å.

The lowest states of the two searches for Ti2AlBr4Cl7, in the potential:
group  atoms  Å³/atom  meV/atom
P1        28    29.60       0.0
P1        28    29.58       0.1
P1        28    29.70       0.2
P1        14    28.45       0.3
P1        28    28.41       0.3
P1        28    29.74       0.5
P1        28    28.44       0.5
P1        28    28.51       0.7
P1        28    29.63       0.9
P1        28    28.47       1.1
P1        28    29.68       1.1
P1        28    28.44       1.2

The lowest of them:
P1; a 6.983, b 11.033, c 11.112, α 89.7, β 75.7, γ 87.4
Ti 0.134 0.650 0.222
Ti 0.961 0.059 0.044
Ti 0.630 0.657 0.720
Ti 0.400 0.135 0.511
Al 0.939 0.417 0.415
Al 0.461 0.422 0.922
Br 0.908 0.267 0.036
Br 0.247 0.020 0.110
Br 0.502 0.814 0.856
Br 0.512 0.715 0.549
Br 0.179 0.252 0.661
Br 0.959 0.710 0.659
Br 0.994 0.975 0.849
Br 0.656 0.059 0.590
Cl 0.716 0.979 0.175
Cl 0.013 0.237 0.363
Cl 0.828 0.518 0.276
Cl 0.974 0.792 0.344
Cl 0.199 0.524 0.402
Cl 0.047 0.698 0.051
Cl 0.298 0.439 0.113
Cl 0.434 0.713 0.187
Cl 0.520 0.249 0.352
Cl 0.256 0.980 0.459
Cl 0.512 0.240 0.873
Cl 0.324 0.529 0.797
Cl 0.727 0.525 0.890
Cl 0.740 0.434 0.596
Ti has 4 or 5 Br/Cl at 2.16–2.58 Å; Al has 4 Cl at 2.07–2.18 Å.

The lowest states of the two searches for TiAl2Br2Cl8, in the potential:
group  atoms  Å³/atom  meV/atom
P-1       52    27.40       0.0
P1        52    27.46       0.5
P1        52    27.59       0.5
P1        26    26.97       0.7
P1        26    26.96       0.7
P1        52    27.62       0.8
P1        26    27.00       0.9
P1        52    27.70       0.9
P1        52    27.64       1.0
P1        26    27.01       1.0
P1        52    27.62       1.0
P1        52    27.71       1.5

The lowest of them:
P-1; a 11.755, b 11.758, c 12.568, α 97.8, β 100.9, γ 119.8
Ti 2i 0.300 0.216 0.501
Ti 2i 0.214 0.712 0.556
Al 2i 0.333 0.166 0.999
Al 2i 0.168 0.334 0.002
Al 2i 0.334 0.666 0.000
Al 2i 0.166 0.833 0.997
Br 2i 0.161 0.204 0.612
Br 2i 0.208 0.000 0.388
Br 2i 0.862 0.362 0.638
Br 2i 0.578 0.082 0.385
Cl 2i 0.363 0.358 0.112
Cl 2i 0.042 0.216 0.114
Cl 2i 0.220 0.537 0.112
Cl 2i 0.137 0.142 0.890
Cl 2i 0.459 0.285 0.888
Cl 2i 0.504 0.290 0.607
Cl 2i 0.308 0.351 0.396
Cl 2i 0.281 0.463 0.890
Cl 2i 0.218 0.035 0.109
Cl 2i 0.239 0.560 0.620
Cl 2i 0.281 0.964 0.887
Cl 2i 0.861 0.358 0.113
Cl 2i 0.539 0.213 0.110
Cl 2i 0.640 0.143 0.890
Cl 2i 0.960 0.286 0.892
Cl 2i 0.938 0.267 0.385
Ti has 4 Br/Cl at 2.17–2.32 Å; Al has 6 Cl at 2.30–2.32 Å.

The lowest states of the two searches for Ti3Al2Cl18, in the potential:
group  atoms  Å³/atom  meV/atom
P1        46    27.89       0.0
P1        46    27.94       0.1
P1        46    27.92       0.2
P1        46    27.99       0.6
P1        46    27.94       0.6
P1        46    27.98       0.7
P1        23    27.85       9.4
P1        46    27.74       9.5
P1        23    27.89       9.7
C2        23    27.74       9.7
P1        46    27.84      10.7
P1        23    27.69      13.0

The lowest of them:
P1; a 5.976, b 10.072, c 21.903, α 78.7, β 83.1, γ 90.0
Ti 0.076 0.405 0.228
Ti 0.759 0.284 0.810
Ti 0.171 0.061 0.001
Ti 0.561 0.952 0.260
Ti 0.279 0.734 0.775
Ti 0.656 0.618 0.035
Al 0.532 0.365 0.516
Al 0.032 0.529 0.515
Al 0.038 0.863 0.519
Al 0.538 0.027 0.520
Cl 0.378 0.544 0.453
Cl 0.924 0.726 0.455
Cl 0.878 0.402 0.454
Cl 0.144 0.666 0.580
Cl 0.682 0.495 0.577
Cl 0.183 0.347 0.577
Cl 0.839 0.387 0.884
Cl 0.398 0.281 0.808
Cl 0.812 0.726 0.944
Cl 0.743 0.720 0.107
Cl 0.294 0.616 0.035
Cl 0.244 0.950 0.091
Cl 0.433 0.616 0.710
Cl 0.713 0.412 0.229
Cl 0.922 0.394 0.721
Cl 0.208 0.611 0.209
Cl 0.676 0.747 0.288
Cl 0.218 0.298 0.156
Cl 0.889 0.046 0.459
Cl 0.425 0.219 0.456
Cl 0.387 0.896 0.459
Cl 0.646 0.172 0.581
Cl 0.192 0.988 0.582
Cl 0.693 0.848 0.581
Cl 0.341 0.636 0.868
Cl 0.919 0.740 0.770
Cl 0.323 0.961 0.927
Cl 0.298 0.268 0.985
Cl 0.808 0.063 0.000
Cl 0.769 0.410 0.053
Cl 0.873 0.077 0.827
Cl 0.196 0.947 0.266
Cl 0.415 0.940 0.751
Cl 0.662 0.080 0.320
Cl 0.157 0.299 0.318
Cl 0.704 0.041 0.165
Ti has 4 Cl at 2.16–2.17 Å; Al has 6 Cl at 2.29–2.33 Å.

The lowest states of the two searches for NaTi2Br4Cl5, in the potential:
group  atoms  Å³/atom  meV/atom
P1        24    26.84       0.0
P1        24    26.94       0.3
P1        24    26.94       0.4
P1        24    26.96       0.5
P1        24    27.06       0.8
P1        24    26.91       1.4
P1        24    26.99       1.5
P1        24    27.00       1.6
P1        24    27.00       1.8
P1        24    27.01       1.9
P1        24    26.93       2.0
P1        24    27.01       2.0

The lowest of them:
P1; a 6.534, b 10.449, c 10.505, α 64.7, β 84.2, γ 84.3
Na 0.279 0.512 0.302
Na 0.731 0.485 0.623
Ti 0.213 0.338 0.827
Ti 0.296 0.140 0.622
Ti 0.781 0.661 0.095
Ti 0.723 0.858 0.301
Br 0.541 0.078 0.215
Br 0.038 0.254 0.046
Br 0.163 0.918 0.707
Br 0.013 0.910 0.378
Br 0.632 0.092 0.549
Br 0.411 0.098 0.868
Br 0.910 0.903 0.056
Br 0.658 0.743 0.873
Cl 0.388 0.391 0.576
Cl 0.479 0.760 0.191
Cl 0.887 0.608 0.347
Cl 0.979 0.237 0.727
Cl 0.104 0.593 0.046
Cl 0.539 0.754 0.509
Cl 0.493 0.411 0.878
Cl 0.151 0.240 0.411
Cl 0.049 0.555 0.724
Cl 0.654 0.444 0.194
Na has 6 Cl at 2.70–2.79 Å; Ti has 6 Br/Cl at 2.24–2.62 Å.

The lowest states of the two searches for NaTiAl2Br2Cl9, in the potential:
group  atoms  Å³/atom  meV/atom
P1        30    28.77       0.0
P1        30    28.82       0.3
P1        30    28.86       0.6
P1        30    28.88       0.8
P1        30    28.84       1.1
P1        60    28.90       1.1
P1        30    30.73       1.4
P1        30    28.83       1.5
P1        30    28.89       2.2
P1        30    28.96       2.3
P1        30    30.85       2.4
P1        30    30.86       2.4

The lowest of them:
P1; a 7.200, b 10.104, c 11.897, α 90.0, β 85.8, γ 89.8
Na 0.820 0.124 0.345
Na 0.681 0.506 0.649
Ti 0.019 0.058 0.992
Ti 0.487 0.579 0.003
Al 0.372 0.023 0.423
Al 0.942 0.529 0.296
Al 0.130 0.610 0.573
Al 0.563 0.105 0.699
Br 0.069 0.876 0.877
Br 0.955 0.243 0.886
Br 0.547 0.400 0.116
Br 0.291 0.095 0.077
Cl 0.800 0.115 0.583
Cl 0.382 0.676 0.634
Cl 0.704 0.523 0.411
Cl 0.452 0.217 0.371
Cl 0.445 0.754 0.106
Cl 0.593 0.890 0.386
Cl 0.118 0.956 0.364
Cl 0.930 0.665 0.164
Cl 0.019 0.333 0.244
Cl 0.051 0.416 0.624
Cl 0.908 0.743 0.608
Cl 0.582 0.966 0.827
Cl 0.483 0.299 0.754
Cl 0.312 0.036 0.610
Cl 0.192 0.598 0.386
Cl 0.721 0.604 0.876
Cl 0.789 0.024 0.121
Cl 0.235 0.540 0.921
Na has 6 Cl at 2.75–2.92 Å; Ti has 4 Br/Cl at 2.16–2.31 Å; Al has 4 Cl at 2.09–2.27 Å.
